# The study of a defect for S2: Ga2Sb5F21

Its self-consistent runs, the preliminary ones and those for corrections included. Energies and band edges depend on the cutoff and k-points, and different programs and functionals share no zero. A gap that is reported also takes in k-points off these meshes
| Program | Functional | Cutoff (eV) | Cell | Å³/atom | k-points | Energy (eV) | Band edges on its mesh (eV) | Pressure (GPa) | Largest force (eV/Å) |
| --- | --- | --- | --- | --- | --- | --- | --- | --- | --- |
| Our DFT code | r2scan+rvv10 | 500 | Ga2Sb5F21 | 14.292 | 16 | −57072.74081 | 3.2981 8.3968 | −0.672 | 0.1641 |
| Our DFT code | r2scan+rvv10 | 500 | Ga2Sb5F21 | 14.174 | 16 | −57072.75005 | 3.4002 8.5298 | 0.008 | 0.0088 |
| Our DFT code | r2scan+rvv10 | 500 | Ga2Sb5F21 | 14.174 | 50 | −57072.75007 | 3.4261 8.5298 | 0.008 | 0.0088 |
| Our DFT code | r2scan (the frozen core as stored) | 500 | Ga2Sb5F21 | 14.174 | 19 | −57092.11045 | 3.4314 8.5720 | 1.056 | 0.0370 |
| Our DFT code | r2scan (the frozen core as stored) | 500 | Ga2Sb5F21 | 14.174 | 50 | −57092.11045 | 3.4314 8.5720 | 1.056 | 0.0370 |
| Our DFT code | r2scan (the frozen core as stored) | 500 | Ga2Sb5F21 | 14.174 | 50 | −57092.11045 | 3.4314 8.5720 |  |  |
| Our DFT code | hse06 (the frozen core as stored) | 500 | Ga2Sb5F21 | 14.174 | 10 | −56989.43956 | 2.8656 8.9384 |  |  |
| Our DFT code | r2scan (the frozen core as stored) | 500 | Ga2Sb5F21 | 14.174 | 28 | −57092.11043 | 3.4334 8.5337 | 1.056 | 0.0370 |
| VASP | r2scan | 420 | Ga2Sb5F21 | 14.174 | 28 | −288.86694 |  | −4.475 | 0.2546 |
| VASP | r2scan+rvv10 | 420 | Ga2Sb5F21 | 14.174 | 28 | −281.93308 |  | −5.448 | 0.2647 |
| Our DFT code | r2scan | 500 | Ga2Sb5F21 | 14.174 | 19 | −57092.11070 | 3.4332 8.5730 | 1.066 | 0.0398 |
| Our DFT code | r2scan | 500 | Ga2Sb5F21 | 14.174 | 50 | −57092.11070 | 3.4332 8.5730 | 1.066 | 0.0398 |
| Our DFT code | r2scan | 500 | Ga2Sb5F21 | 14.174 | 19 | −57092.11070 | 3.4332 8.5730 |  |  |
| VASP | r2scan+rvv10 | 420 | Ga4 | 19.199 | 120 | −44.13545 |  | −1.199 | 0.0065 |
| VASP | r2scan+rvv10 | 420 | Sb2 | 31.584 | 111 | −51.07742 |  | −0.519 | 0.0882 |
| VASP | r2scan+rvv10 | 420 | Sn2 | 35.394 | 35 | −48.67531 |  | −0.594 | 0.0000 |
| Our DFT code | r2scan+rvv10 (spin) | 500 | Ga2F6 | 11.514 | 17 | −12440.51995 | 1.1643 7.3639 | −1.229 | 0.0024 |
| Our DFT code | r2scan+rvv10 | 500 | Ga2F6 | 11.104 | 13 | −12440.53380 | 1.5861 7.9050 | 0.267 | 0.0105 |
| Our DFT code | r2scan+rvv10 | 500 | Ga2F6 | 11.104 | 49 | −12440.53378 | 1.6076 7.9051 | 0.267 | 0.0105 |
| Our DFT code | r2scan+rvv10 (spin) | 500 | Sb2F6 | 16.070 | 24 | −17853.17928 | 3.0926 8.0848 | −1.436 | 0.2820 |
| Our DFT code | r2scan+rvv10 | 500 | Sb2F6 | 15.548 | 15 | −17853.19387 | 3.5142 8.5516 | 0.064 | 0.0315 |
| Our DFT code | r2scan+rvv10 | 500 | Sb2F6 | 15.510 | 15 | −17853.19438 | 3.5219 8.5932 | 0.025 | 0.0061 |
| Our DFT code | r2scan+rvv10 | 500 | Sb2F6 | 15.510 | 64 | −17853.19440 | 3.5220 8.5933 | 0.025 | 0.0061 |
| Our DFT code | r2scan+rvv10 (spin) | 500 | Sn4F12 | 15.794 | 16 | −33866.50795 | 3.0630 7.1506 | −1.481 | 0.1204 |
| Our DFT code | r2scan+rvv10 | 500 | Sn4F12 | 14.678 | 11 | −33866.58823 | 3.9128 8.0366 | 0.023 | 0.0382 |
| Our DFT code | r2scan+rvv10 | 500 | Sn4F12 | 14.678 | 53 | −33866.58843 | 3.9176 8.0366 | 0.023 | 0.0382 |
| Our DFT code | r2scan+rvv10 (spin) | 500 | Sn6F16 | 15.813 | 13 | −49180.95206 | 3.8394 7.7073 | −1.342 | 0.0787 |
| Our DFT code | r2scan+rvv10 | 500 | Sn6F16 | 15.054 | 8 | −49181.03051 | 4.4679 8.2715 | −0.006 | 0.0374 |
| Our DFT code | r2scan+rvv10 | 500 | Sn6F16 | 14.988 | 8 | −49181.03650 | 4.5087 8.3159 | 0.016 | 0.0035 |
| Our DFT code | r2scan+rvv10 | 500 | Sn6F16 | 14.988 | 39 | −49181.03670 | 4.5374 8.3516 | 0.016 | 0.0037 |

Its other runs
| Program | Run | Functional | Cutoff or basis | Atoms | k-mesh | Charge | Energy (eV) | Levels round the gap (eV) |
| --- | --- | --- | --- | --- | --- | --- | --- | --- |
| VASP | supercell | pbesol | 300 eV | 84 | one point |  | −412.18441 | 0.831 0.867 5.309 5.597 |
| VASP | supercell | pbesol | 300 eV | 84 | one point | -1 | −409.01580 | 0.865 1.574 5.254 5.486 |
| VASP | supercell | pbesol | 300 eV | 84 | one point | -1 | −409.07651 | 0.862 1.551 5.257 5.495 |
| VASP | supercell | pbesol | 300 eV | 84 | one point | -1 | −408.87993 | 0.928 1.800 5.226 5.492 |
| VASP | supercell | pbesol | 300 eV | 84 | one point | +1 | −413.93149 | 0.724 0.792 3.920 5.132 |
| VASP | supercell | pbesol | 300 eV | 84 | one point | +1 | −413.92807 | 0.724 0.787 3.918 5.137 |
| VASP | supercell | pbesol | 300 eV | 84 | one point | +1 | −411.95715 | 1.067 1.248 3.478 5.109 |
| VASP | supercell | pbesol | 300 eV | 84 | one point |  | −411.01189 | 0.776 1.782 5.240 5.501; 0.758 0.782 2.425 5.247 |
| VASP | supercell | pbesol | 300 eV | 84 | one point |  | −411.01091 | 0.781 1.838 5.230 5.491; 0.753 0.784 2.477 5.237 |
| VASP | supercell | pbesol | 300 eV | 84 | one point |  | −411.00878 | 0.778 1.786 5.239 5.505; 0.761 0.784 2.430 5.246 |
| VASP | supercell | r2scan+rvv10 | 420 eV | 84 | one point |  | −845.87088 | 0.572 0.594 5.760 5.958 |
| VASP | supercell | r2scan+rvv10 | 420 eV | 84 | one point | -1 | −841.73165 | 0.651 1.423 5.765 5.926 |
| VASP | supercell | r2scan+rvv10 | 420 eV | 84 | one point | +1 | −846.64047 | 0.515 0.584 4.339 5.612 |
| VASP | supercell | r2scan+rvv10 | 420 eV | 84 | one point |  | −843.75534 | 0.584 1.492 5.753 5.906; 0.541 0.586 2.823 5.761 |
| VASP | supercell | pbesol | 300 eV | 84 | one point |  | −412.18243 | 0.843 0.878 5.309 5.593 |
| VASP | supercell | r2scan+rvv10 | 420 eV | 84 | one point |  | −841.97942 | 0.611 4.928 5.605 5.821; 0.489 0.635 5.323 5.660 |
